# A shear to the peak of the stress for S2: Sr3V5F26

Its self-consistent runs, the preliminary ones and those for corrections included. Energies and band edges depend on the cutoff and k-points, and different programs and functionals share no zero. A gap that is reported also takes in k-points off these meshes
| Program | Functional | Cutoff (eV) | Cell | Å³/atom | k-points | Energy (eV) | Band edges on its mesh (eV) | Pressure (GPa) | Largest force (eV/Å) |
| --- | --- | --- | --- | --- | --- | --- | --- | --- | --- |
| Our DFT code | r2scan+rvv10 (spin) | 500 | Sr3V5F26 | 13.447 | 13 | −46328.81559 | 4.3448 4.9060 | 0.016 | 0.0677 |
| Our DFT code | r2scan+rvv10 (spin) | 500 | Sr3V5F26 | 13.464 | 26 | −46328.81742 | 4.3380 4.8892 | 0.002 | 0.0100 |
| Our DFT code | r2scan+rvv10 (spin) | 500 | Sr3V5F26 | 13.464 | 52 | −46328.81746 | 4.3380 4.8882 | 0.002 | 0.0100 |
| Our DFT code | r2scan+rvv10 (spin) | 500 | Sr3V5F26 | 13.464 | 50 | −46328.81743 | 4.3380 4.8882 | 0.002 | 0.0100 |
| Our DFT code | r2scan+rvv10 (spin) | 500 | Sr3V5F26 | 13.464 | 43 | −46328.81307 | 4.3432 4.8891 | −0.029 | 0.0014 |
| Our DFT code | r2scan+rvv10 (spin) | 500 | Sr3V5F26 | 13.599 | 43 | −46328.80348 | 4.2348 4.7846 | −0.352 | 0.0014 |
| Our DFT code | r2scan+rvv10 (spin) | 500 | Sr3V5F26 | 13.599 | 43 | −46328.80108 | 4.2185 4.7886 | −0.510 | 0.0013 |
| Our DFT code | r2scan+rvv10 (spin) | 500 | Sr3V5F26 | 13.599 | 43 | −46328.80067 | 4.2423 4.7802 | −0.486 | 0.0022 |
| Our DFT code | r2scan+rvv10 (spin) | 500 | Sr3V5F26 | 13.464 | 43 | −46328.81236 | 4.3366 4.9022 | −0.074 | 0.0006 |
| Our DFT code | r2scan+rvv10 (spin) | 500 | Sr3V5F26 | 13.464 | 43 | −46328.81079 | 4.3454 4.8880 | 0.014 | 0.0018 |
| Our DFT code | r2scan+rvv10 (spin) | 500 | Sr3V5F26 | 13.441 | 43 | −46328.81383 | 4.3589 4.9124 | 0.004 | 0.0019 |
| Our DFT code | r2scan+rvv10 (spin) | 500 | Sr3V5F26 | 13.443 | 43 | −46328.81385 | 4.3573 4.9108 | 0.001 | 0.0012 |
| Our DFT code | r2scan+rvv10 (spin) | 500 | Sr3V5F26 | 13.379 | 43 | −46328.75617 | 4.4186 4.9917 | −0.006 | 0.0016 |
| Our DFT code | r2scan+rvv10 (spin) | 500 | Sr3V5F26 | 13.366 | 43 | −46328.75638 | 4.4311 5.0009 | 0.001 | 0.0022 |
| Our DFT code | r2scan+rvv10 (spin) | 500 | Sr3V5F26 | 13.263 | 43 | −46328.64441 | 4.5458 5.1076 | −0.282 | 0.0016 |
| Our DFT code | r2scan+rvv10 (spin) | 500 | Sr3V5F26 | 13.157 | 43 | −46328.65218 | 4.6440 5.1937 | 0.031 | 0.0010 |
| Our DFT code | r2scan+rvv10 (spin) | 500 | Sr3V5F26 | 13.172 | 43 | −46328.65306 | 4.6332 5.1795 | 0.002 | 0.0015 |
| Our DFT code | r2scan+rvv10 (spin) | 500 | Sr3V5F26 | 13.405 | 43 | −46328.79368 | 4.3940 4.9537 | 0.005 | 0.0021 |
| Our DFT code | r2scan+rvv10 (spin) | 500 | Sr3V5F26 | 13.408 | 43 | −46328.79370 | 4.3914 4.9515 | −0.001 | 0.0019 |
| Our DFT code | r2scan+rvv10 (spin) | 500 | Sr3V5F26 | 13.269 | 43 | −46328.68175 | 4.5330 5.1009 | 0.111 | 0.0013 |
| Our DFT code | r2scan+rvv10 (spin) | 500 | Sr3V5F26 | 13.297 | 43 | −46328.68300 | 4.5037 5.0772 | −0.001 | 0.0023 |
| Our DFT code | r2scan+rvv10 (spin) | 500 | Sr3V5F26 | 13.297 | 43 | −46328.68310 | 4.5033 5.0782 | −0.003 | 0.0016 |
| Our DFT code | r2scan+rvv10 (spin) | 500 | Sr3V5F26 | 13.332 | 43 | −46328.72281 | 4.4654 5.0401 | 0.005 | 0.0025 |
| Our DFT code | r2scan+rvv10 (spin) | 500 | Sr3V5F26 | 13.263 | 43 | −46328.63818 | 4.5433 5.1159 | −0.019 | 0.0018 |
| Our DFT code | r2scan+rvv10 (spin) | 500 | Sr3V5F26 | 13.255 | 43 | −46328.63804 | 4.5524 5.1194 | −0.007 | 0.0016 |
